# A comparison of methods: Zr5Se4Xe12N24Cl12 (part 1 of 2)

The nominal charges in Zr5Se4Xe12N24Cl12 are Zr +4, Se +4, Xe +4, N -3 and Cl -1.

VASP's OUTCAR for polymorph S41, relaxed in r2SCAN+D3(BJ)
  FREE ENERGIE OF THE ION-ELECTRON SYSTEM (eV)
  ---------------------------------------------------
  free  energy   TOTEN  =      -803.18775723 eV
  energy  without entropy=     -803.18775723  energy(sigma->0) =     -803.18775723
 Edisp (eV)   -3.92105
  in kB      -1.42353    -1.40824    -1.09240     0.06128     0.05300    -0.01907
  external pressure =       -1.31 kB  Pullay stress =        0.00 kB
 VOLUME and BASIS-vectors are now :
 -----------------------------------------------------------------------------
  energy-cutoff  :      600.00
  volume of cell :     1872.61
      direct lattice vectors                 reciprocal lattice vectors
    10.517122219  0.007313882  0.007907157     0.095104697 -0.008350658 -0.021075313
     1.179066090 13.448093413 -0.007862826    -0.000040691  0.074354983 -0.014653584
     3.163623165  2.611317442 13.241520909    -0.000056816  0.000049139  0.075523910
  length of vectors
    10.517127734 13.499684260 13.862372319     0.097769145  0.075785175  0.075523947

VASP's OUTCAR for polymorph S41, relaxed in r2SCAN+D4
  FREE ENERGIE OF THE ION-ELECTRON SYSTEM (eV)
  ---------------------------------------------------
  free  energy   TOTEN  =      -802.31522596 eV
  energy  without entropy=     -802.31522596  energy(sigma->0) =     -802.31522596
  Edisp (eV):   -2.99356
  in kB      -1.26868    -1.31800    -1.20040    -0.02355     0.03012    -0.01844
  external pressure =       -1.26 kB  Pullay stress =        0.00 kB
 VOLUME and BASIS-vectors are now :
 -----------------------------------------------------------------------------
  energy-cutoff  :      600.00
  volume of cell :     1918.60
      direct lattice vectors                 reciprocal lattice vectors
    10.543978501  0.006989150 -0.008838228     0.094828931 -0.008203776 -0.020719999
     1.181639971 13.618817501  0.015826521    -0.000060975  0.073450141 -0.014659724
     3.150632270  2.669596039 13.362467917     0.000062794 -0.000092421  0.074840134
  length of vectors
    10.543984521 13.669993184 13.986020718     0.097412250  0.074898828  0.074840217

VASP's OUTCAR for polymorph S41, relaxed in r2SCAN+rVV10
  FREE ENERGIE OF THE ION-ELECTRON SYSTEM (eV)
  ---------------------------------------------------
  free  energy   TOTEN  =      -784.61512249 eV
  energy  without entropy=     -784.61512249  energy(sigma->0) =     -784.61512249
  in kB      -1.38066    -1.49308    -1.55413    -0.14232    -0.02731    -0.00054
  external pressure =       -1.48 kB  Pullay stress =        0.00 kB
 VOLUME and BASIS-vectors are now :
 -----------------------------------------------------------------------------
  energy-cutoff  :      600.00
  volume of cell :     1815.65
      direct lattice vectors                 reciprocal lattice vectors
    10.446605512 -0.004723479 -0.017423254     0.095685333 -0.008377538 -0.021437262
     1.167961032 13.291795076  0.018856169     0.000009392  0.075254511 -0.014770258
     3.153755649  2.565680303 13.074154730     0.000127501 -0.000119700  0.076479514
  length of vectors
    10.446621109 13.343024578 13.691691350     0.098414543  0.076690300  0.076479714

VASP's OUTCAR for polymorph S17, relaxed in r2SCAN+D3(BJ)
  FREE ENERGIE OF THE ION-ELECTRON SYSTEM (eV)
  ---------------------------------------------------
  free  energy   TOTEN  =      -803.19058492 eV
  energy  without entropy=     -803.19058492  energy(sigma->0) =     -803.19058492
 Edisp (eV)   -3.93131
  in kB      -1.25275    -1.36914    -1.21729     0.01673     0.00998     0.01336
  external pressure =       -1.28 kB  Pullay stress =        0.00 kB
 VOLUME and BASIS-vectors are now :
 -----------------------------------------------------------------------------
  energy-cutoff  :      600.00
  volume of cell :     1863.74
      direct lattice vectors                 reciprocal lattice vectors
    10.569697888 -0.016088003  0.002962628     0.094616895  0.007643961  0.017208327
    -1.073816447 13.285115484  0.002921520     0.000105084  0.075273259  0.033851893
    -1.931888507 -5.966122792 13.272301262    -0.000021143 -0.000018276  0.075333591
  length of vectors
    10.569710547 13.328442659 14.679264122     0.096472346  0.082534994  0.075333597

VASP's OUTCAR for polymorph S17, relaxed in r2SCAN+D4
  FREE ENERGIE OF THE ION-ELECTRON SYSTEM (eV)
  ---------------------------------------------------
  free  energy   TOTEN  =      -802.30851036 eV
  energy  without entropy=     -802.30851036  energy(sigma->0) =     -802.30851036
  Edisp (eV):   -2.99815
  in kB      -1.31153    -1.37857    -1.29647     0.02437    -0.01585     0.01283
  external pressure =       -1.33 kB  Pullay stress =        0.00 kB
 VOLUME and BASIS-vectors are now :
 -----------------------------------------------------------------------------
  energy-cutoff  :      600.00
  volume of cell :     1907.64
      direct lattice vectors                 reciprocal lattice vectors
    10.604683516 -0.007022633  0.007959585     0.094290125  0.007473736  0.017029339
    -1.065939543 13.445219767  0.001265740     0.000024040  0.074374620  0.033591244
    -1.937205866 -6.041331150 13.377541847    -0.000056105 -0.000011484  0.074738838
  length of vectors
    10.604688828 13.487407583 14.805710874     0.096106622  0.081608555  0.074738860

VASP's OUTCAR for polymorph S17, relaxed in r2SCAN+rVV10
  FREE ENERGIE OF THE ION-ELECTRON SYSTEM (eV)
  ---------------------------------------------------
  free  energy   TOTEN  =      -784.63351517 eV
  energy  without entropy=     -784.63351517  energy(sigma->0) =     -784.63351517
  in kB      -1.37476    -1.63843    -1.39907    -0.03706     0.07140    -0.02561
  external pressure =       -1.47 kB  Pullay stress =        0.00 kB
 VOLUME and BASIS-vectors are now :
 -----------------------------------------------------------------------------
  energy-cutoff  :      600.00
  volume of cell :     1809.86
      direct lattice vectors                 reciprocal lattice vectors
    10.501662784  0.000912328  0.009522403     0.095206424  0.007560493  0.017573085
    -1.048023033 13.164935264  0.013948533    -0.000037816  0.075919865  0.034430936
    -1.943479711 -5.933993212 13.082260541    -0.000069259 -0.000086450  0.076389887
  length of vectors
    10.501667141 13.206591814 14.496031515     0.097109411  0.083362561  0.076389967

VASP's OUTCAR for polymorph S45, relaxed in r2SCAN+D3(BJ)
  FREE ENERGIE OF THE ION-ELECTRON SYSTEM (eV)
  ---------------------------------------------------
  free  energy   TOTEN  =      -803.16941922 eV
  energy  without entropy=     -803.16941922  energy(sigma->0) =     -803.16941922
 Edisp (eV)   -3.91087
  in kB      -1.33647    -1.34980    -1.16112    -0.03335    -0.04511    -0.00133
  external pressure =       -1.28 kB  Pullay stress =        0.00 kB
 VOLUME and BASIS-vectors are now :
 -----------------------------------------------------------------------------
  energy-cutoff  :      600.00
  volume of cell :     1875.65
      direct lattice vectors                 reciprocal lattice vectors
    10.524941400 -0.010546085  0.001987831     0.095019585  0.007676936  0.002717491
    -1.074227370 13.298541693 -0.007142049     0.000074650  0.075204251  0.003734640
    -0.329545154 -0.665220762 13.402104451    -0.000014054  0.000038938  0.074616735
  length of vectors
    10.524946871 13.341859938 13.422649604     0.095367927  0.075296962  0.074616746

VASP's OUTCAR for polymorph S45, relaxed in r2SCAN+D4
  FREE ENERGIE OF THE ION-ELECTRON SYSTEM (eV)
  ---------------------------------------------------
  free  energy   TOTEN  =      -802.29509819 eV
  energy  without entropy=     -802.29509819  energy(sigma->0) =     -802.29509819
  Edisp (eV):   -2.98499
  in kB      -1.27058    -1.29635    -1.30502     0.03967    -0.02003    -0.02107
  external pressure =       -1.29 kB  Pullay stress =        0.00 kB
 VOLUME and BASIS-vectors are now :
 -----------------------------------------------------------------------------
  energy-cutoff  :      600.00
  volume of cell :     1921.62
      direct lattice vectors                 reciprocal lattice vectors
    10.557682802 -0.012923823 -0.016281524     0.094731486  0.007602490  0.002869897
    -1.080518442 13.473967232 -0.026684817     0.000096764  0.074232521  0.003822598
    -0.353536436 -0.695323747 13.511712144     0.000114342  0.000155766  0.074020873
  length of vectors
    10.557703267 13.517249171 13.534209552     0.095079380  0.074330941  0.074021125

VASP's OUTCAR for polymorph S45, relaxed in r2SCAN+rVV10
  FREE ENERGIE OF THE ION-ELECTRON SYSTEM (eV)
  ---------------------------------------------------
  free  energy   TOTEN  =      -784.59430523 eV
  energy  without entropy=     -784.59430523  energy(sigma->0) =     -784.59430523
  in kB      -1.48458    -1.62363    -1.52542     0.08895    -0.03001    -0.04067
  external pressure =       -1.54 kB  Pullay stress =        0.00 kB
 VOLUME and BASIS-vectors are now :
 -----------------------------------------------------------------------------
  energy-cutoff  :      600.00
  volume of cell :     1822.24
      direct lattice vectors                 reciprocal lattice vectors
    10.463593888 -0.007540969 -0.006979823     0.095576725  0.007596598  0.002686183
    -1.045313287 13.161255316 -0.027231466     0.000057156  0.075992544  0.003581392
    -0.322397675 -0.623470020 13.234378834     0.000050525  0.000160371  0.075569567
  length of vectors
    10.463598933 13.202729373 13.252978467     0.095915766  0.076076911  0.075569754

VASP's OUTCAR for polymorph S2, relaxed in r2SCAN+D3(BJ)
  FREE ENERGIE OF THE ION-ELECTRON SYSTEM (eV)
  ---------------------------------------------------
  free  energy   TOTEN  =      -803.22326835 eV
  energy  without entropy=     -803.22326835  energy(sigma->0) =     -803.22326835
 Edisp (eV)   -3.92993
  in kB      -1.40410    -1.51277    -1.19245    -0.00026     0.00875     0.00551
  external pressure =       -1.37 kB  Pullay stress =        0.00 kB
 VOLUME and BASIS-vectors are now :
 -----------------------------------------------------------------------------
  energy-cutoff  :      600.00
  volume of cell :     1863.79
      direct lattice vectors                 reciprocal lattice vectors
    10.537367103  0.012234613 -0.001488869     0.094907324 -0.006709317 -0.005889894
     0.940693801 13.301215598  0.006223040    -0.000089701  0.075195371 -0.016946361
     1.037371079  2.998586489 13.300009750     0.000010666 -0.000035935  0.075195185
  length of vectors
    10.537374311 13.334439618 13.673255612     0.095326313  0.077081327  0.075195194

VASP's OUTCAR for polymorph S2, relaxed in r2SCAN+D4
  FREE ENERGIE OF THE ION-ELECTRON SYSTEM (eV)
  ---------------------------------------------------
  free  energy   TOTEN  =      -802.33798668 eV
  energy  without entropy=     -802.33798668  energy(sigma->0) =     -802.33798668
  Edisp (eV):   -2.99473
  in kB      -1.31816    -1.37749    -1.30825    -0.03153    -0.01813     0.02315
  external pressure =       -1.33 kB  Pullay stress =        0.00 kB
 VOLUME and BASIS-vectors are now :
 -----------------------------------------------------------------------------
  energy-cutoff  :      600.00
  volume of cell :     1907.77
      direct lattice vectors                 reciprocal lattice vectors
    10.570461326  0.009308410  0.002290602     0.094610340 -0.006605241 -0.005873102
     0.939921805 13.456788125  0.006980415    -0.000061810  0.074324972 -0.016804267
     1.044528751  3.033766997 13.414455402    -0.000016123 -0.000037548  0.074556195
  length of vectors
    10.570465672 13.489575544 13.792838585     0.095022307  0.076200975  0.074556206

VASP's OUTCAR for polymorph S2, relaxed in r2SCAN+rVV10
  FREE ENERGIE OF THE ION-ELECTRON SYSTEM (eV)
  ---------------------------------------------------
  free  energy   TOTEN  =      -784.67167908 eV
  energy  without entropy=     -784.67167908  energy(sigma->0) =     -784.67167908
  in kB      -1.38282    -1.44393    -1.33839    -0.05438    -0.01293     0.02618
  external pressure =       -1.39 kB  Pullay stress =        0.00 kB
 VOLUME and BASIS-vectors are now :
 -----------------------------------------------------------------------------
  energy-cutoff  :      600.00
  volume of cell :     1807.86
      direct lattice vectors                 reciprocal lattice vectors
    10.473271236 -0.005945913  0.024424406     0.095490738 -0.006739321 -0.005751321
     0.927236207 13.163851638 -0.030071766     0.000083532  0.075920120 -0.017336734
     1.000614284  2.992045405 13.107430504    -0.000177746  0.000186738  0.076263546
  length of vectors
    10.473301404 13.196501857 13.481776555     0.095900872  0.077874476  0.076263982

VASP's OUTCAR for polymorph S11, relaxed in r2SCAN+D3(BJ)
  FREE ENERGIE OF THE ION-ELECTRON SYSTEM (eV)
  ---------------------------------------------------
  free  energy   TOTEN  =      -803.20801926 eV
  energy  without entropy=     -803.20801926  energy(sigma->0) =     -803.20801926
 Edisp (eV)   -3.94262
  in kB      -1.39241    -1.40687    -1.12961     0.04777     0.02769    -0.01709
  external pressure =       -1.31 kB  Pullay stress =        0.00 kB
 VOLUME and BASIS-vectors are now :
 -----------------------------------------------------------------------------
  energy-cutoff  :      600.00
  volume of cell :     1859.36
      direct lattice vectors                 reciprocal lattice vectors
    10.550337408  0.005789521  0.003786266     0.094796782 -0.007146880 -0.025529436
     0.999885596 13.299588444 -0.010365393    -0.000035592  0.075180674 -0.015780133
     3.778404769  2.783117963 13.250978192    -0.000027115  0.000060851  0.075461078
  length of vectors
    10.550339676 13.337126055 14.057400586     0.098434039  0.076818927  0.075461107

VASP's OUTCAR for polymorph S11, relaxed in r2SCAN+D4
  FREE ENERGIE OF THE ION-ELECTRON SYSTEM (eV)
  ---------------------------------------------------
  free  energy   TOTEN  =      -802.32921576 eV
  energy  without entropy=     -802.32921576  energy(sigma->0) =     -802.32921576
  Edisp (eV):   -3.01157
  in kB      -1.33508    -1.42426    -1.27658     0.00225     0.00677    -0.00389
  external pressure =       -1.35 kB  Pullay stress =        0.00 kB
 VOLUME and BASIS-vectors are now :
 -----------------------------------------------------------------------------
  energy-cutoff  :      600.00
  volume of cell :     1903.51
      direct lattice vectors                 reciprocal lattice vectors
    10.584934571  0.002599334  0.003644993     0.094484333 -0.007031587 -0.025297388
     0.999136998 13.449048881 -0.006536634    -0.000012865  0.074348045 -0.015660696
     3.789758310  2.817226153 13.371468308    -0.000025762  0.000038262  0.074785343
  length of vectors
    10.584935517 13.486112608 14.180803784     0.098064725  0.075979532  0.074785357

VASP's OUTCAR for polymorph S11, relaxed in r2SCAN+rVV10
  FREE ENERGIE OF THE ION-ELECTRON SYSTEM (eV)
  ---------------------------------------------------
  free  energy   TOTEN  =      -784.64907910 eV
  energy  without entropy=     -784.64907910  energy(sigma->0) =     -784.64907910
  in kB      -1.27443    -1.40232    -1.27580    -0.04910     0.01371     0.01295
  external pressure =       -1.32 kB  Pullay stress =        0.00 kB
 VOLUME and BASIS-vectors are now :
 -----------------------------------------------------------------------------
  energy-cutoff  :      600.00
  volume of cell :     1803.32
      direct lattice vectors                 reciprocal lattice vectors
    10.489347493 -0.002237303  0.012341446     0.095363577 -0.007184118 -0.025748078
     0.989698775 13.163789307 -0.007340568     0.000035170  0.075954334 -0.016122519
     3.735587429  2.770975254 13.062410672    -0.000090080  0.000049471  0.076570814
  length of vectors
    10.489354992 13.200943393 13.865766833     0.099039320  0.077646620  0.076570883

VASP's OUTCAR for polymorph S190, relaxed in r2SCAN+D3(BJ)
  FREE ENERGIE OF THE ION-ELECTRON SYSTEM (eV)
  ---------------------------------------------------
  free  energy   TOTEN  =      -802.92203428 eV
  energy  without entropy=     -802.92203428  energy(sigma->0) =     -802.92203428
 Edisp (eV)   -3.83690
  in kB      -1.29097    -1.21816    -1.25893    -0.05248     0.07475    -0.04539
  external pressure =       -1.26 kB  Pullay stress =        0.00 kB
 VOLUME and BASIS-vectors are now :
 -----------------------------------------------------------------------------
  energy-cutoff  :      600.00
  volume of cell :     1921.18
      direct lattice vectors                 reciprocal lattice vectors
    10.602715914 -0.007730397  0.003703819     0.094308968 -0.019318406 -0.021744297
     2.690451932 13.170980359 -0.032587896     0.000058144  0.075892703 -0.008047736
     3.469075696  1.455694126 13.752721325    -0.000025261  0.000185035  0.072699668
  length of vectors
    10.602719379 13.443002536 14.258010921     0.098692435  0.076318228  0.072699908

VASP's OUTCAR for polymorph S190, relaxed in r2SCAN+D4
  FREE ENERGIE OF THE ION-ELECTRON SYSTEM (eV)
  ---------------------------------------------------
  free  energy   TOTEN  =      -802.01298751 eV
  energy  without entropy=     -802.01298751  energy(sigma->0) =     -802.01298751
  Edisp (eV):   -2.86368
  in kB      -1.38209    -1.29107    -1.33996    -0.06434     0.02184    -0.02880
  external pressure =       -1.34 kB  Pullay stress =        0.00 kB
 VOLUME and BASIS-vectors are now :
 -----------------------------------------------------------------------------
  energy-cutoff  :      600.00
  volume of cell :     1962.20
      direct lattice vectors                 reciprocal lattice vectors
    10.632027508 -0.018476403  0.004748841     0.094032001 -0.019047303 -0.021635773
     2.684712654 13.318535566 -0.057001931     0.000133883  0.075022732 -0.007853120
     3.478507754  1.443294920 13.847444539    -0.000031696  0.000315357  0.072190584
  length of vectors
    10.632044623 13.586549263 14.350429843     0.098351022  0.075432749  0.072191279

VASP's OUTCAR for polymorph S190, relaxed in r2SCAN+rVV10
  FREE ENERGIE OF THE ION-ELECTRON SYSTEM (eV)
  ---------------------------------------------------
  free  energy   TOTEN  =      -784.30299673 eV
  energy  without entropy=     -784.30299673  energy(sigma->0) =     -784.30299673
  in kB      -1.30241    -1.30997    -1.38058    -0.00001    -0.01408    -0.02317
  external pressure =       -1.33 kB  Pullay stress =        0.00 kB
 VOLUME and BASIS-vectors are now :
 -----------------------------------------------------------------------------
  energy-cutoff  :      600.00
  volume of cell :     1858.97
      direct lattice vectors                 reciprocal lattice vectors
    10.543938558  0.014347826  0.004661557     0.094877388 -0.019459091 -0.021913724
     2.667336157 12.958705286  0.041310505    -0.000101494  0.077214889 -0.008091537
     3.438200690  1.431272635 13.615040273    -0.000032176 -0.000227622  0.073480239
  length of vectors
    10.543949350 13.230435799 14.115207649     0.099300485  0.077637763  0.073480599

VASP's OUTCAR for polymorph F1, relaxed in r2SCAN+D3(BJ)
  FREE ENERGIE OF THE ION-ELECTRON SYSTEM (eV)
  ---------------------------------------------------
  free  energy   TOTEN  =      -803.25422241 eV
  energy  without entropy=     -803.25422241  energy(sigma->0) =     -803.25422241
 Edisp (eV)   -3.95538
  in kB      -1.48682    -1.41908    -1.17643     0.02295     0.00708    -0.00351
  external pressure =       -1.36 kB  Pullay stress =        0.00 kB
 VOLUME and BASIS-vectors are now :
 -----------------------------------------------------------------------------
  energy-cutoff  :      600.00
  volume of cell :     1855.41
      direct lattice vectors                 reciprocal lattice vectors
    10.548383226  0.005919700  0.004785803     0.094813615 -0.007491414 -0.017968848
     1.052427075 13.331024803 -0.004663961    -0.000034076  0.075009495 -0.017673764
     2.746444281  3.110271870 13.195057268    -0.000034401  0.000029230  0.075786224
  length of vectors
    10.548385973 13.372503386 13.832074451     0.096791644  0.077063528  0.075786237

VASP's OUTCAR for polymorph F1, relaxed in r2SCAN+D4
  FREE ENERGIE OF THE ION-ELECTRON SYSTEM (eV)
  ---------------------------------------------------
  free  energy   TOTEN  =      -802.36948537 eV
  energy  without entropy=     -802.36948537  energy(sigma->0) =     -802.36948537
  Edisp (eV):   -3.02179
  in kB      -1.33850    -1.43335    -1.28641    -0.00146     0.01960    -0.02018
  external pressure =       -1.35 kB  Pullay stress =        0.00 kB
 VOLUME and BASIS-vectors are now :
 -----------------------------------------------------------------------------
  energy-cutoff  :      600.00
  volume of cell :     1899.03
      direct lattice vectors                 reciprocal lattice vectors
    10.575658105  0.009265134 -0.008442501     0.094549142 -0.007432187 -0.017703339
     1.059338678 13.496066976 -0.008231793    -0.000078892  0.074091170 -0.017514384
     2.738078713  3.147386412 13.302068441     0.000059959  0.000041133  0.075154204
  length of vectors
    10.575665534 13.537580656 13.940880211     0.096478940  0.076133182  0.075154239

VASP's OUTCAR for polymorph F1, relaxed in r2SCAN+rVV10
  FREE ENERGIE OF THE ION-ELECTRON SYSTEM (eV)
  ---------------------------------------------------
  free  energy   TOTEN  =      -784.69874173 eV
  energy  without entropy=     -784.69874173  energy(sigma->0) =     -784.69874173
  in kB      -1.35454    -1.50458    -1.41007    -0.06750    -0.00005    -0.04791
  external pressure =       -1.42 kB  Pullay stress =        0.00 kB
 VOLUME and BASIS-vectors are now :
 -----------------------------------------------------------------------------
  energy-cutoff  :      600.00
  volume of cell :     1801.33
      direct lattice vectors                 reciprocal lattice vectors
    10.484552646 -0.005243607 -0.037219278     0.095308909 -0.007498991 -0.018522705
     1.045401762 13.192368910  0.038150364    -0.000024884  0.075854545 -0.017696382
     2.769970597  3.038994715 13.022584344     0.000272471 -0.000243653  0.076788577
  length of vectors
    10.484620020 13.233779421 13.656351232     0.097381280  0.077891428  0.076789447

VASP's OUTCAR for polymorph S3, relaxed in r2SCAN+D3(BJ)
  FREE ENERGIE OF THE ION-ELECTRON SYSTEM (eV)
  ---------------------------------------------------
  free  energy   TOTEN  =      -803.21908567 eV
  energy  without entropy=     -803.21908567  energy(sigma->0) =     -803.21908567
 Edisp (eV)   -3.94673
  in kB      -1.34006    -1.39352    -1.19150    -0.01490     0.04484    -0.00783
  external pressure =       -1.31 kB  Pullay stress =        0.00 kB
 VOLUME and BASIS-vectors are now :
 -----------------------------------------------------------------------------
  energy-cutoff  :      600.00
  volume of cell :     1855.73
      direct lattice vectors                 reciprocal lattice vectors
    10.558954534  0.006685206 -0.005445904     0.094699342 -0.005814305 -0.020717141
     0.810597210 13.230516637 -0.007879360    -0.000055282  0.075577644 -0.014408939
     3.061083961  2.534300938 13.281149119     0.000038798  0.000042454  0.075277646
  length of vectors
    10.558958055 13.255327246 13.862966428     0.097113189  0.076938943  0.075277668

VASP's OUTCAR for polymorph S3, relaxed in r2SCAN+D4
  FREE ENERGIE OF THE ION-ELECTRON SYSTEM (eV)
  ---------------------------------------------------
  free  energy   TOTEN  =      -802.33140145 eV
  energy  without entropy=     -802.33140145  energy(sigma->0) =     -802.33140145
  Edisp (eV):   -3.00530
  in kB      -1.32960    -1.26491    -1.32618    -0.02642     0.02174    -0.02769
  external pressure =       -1.31 kB  Pullay stress =        0.00 kB
 VOLUME and BASIS-vectors are now :
 -----------------------------------------------------------------------------
  energy-cutoff  :      600.00
  volume of cell :     1900.70
      direct lattice vectors                 reciprocal lattice vectors
    10.589020490 -0.000047295 -0.018612019     0.094401547 -0.005663662 -0.020407067
     0.804489967 13.389235489  0.005537195    -0.000024904  0.074694298 -0.014358684
     3.051792418  2.577331688 13.402062398     0.000131110 -0.000038726  0.074592974
  length of vectors
    10.589036847 13.413383680 13.984682768     0.096748011  0.076061886  0.074593099

VASP's OUTCAR for polymorph S3, relaxed in r2SCAN+rVV10
  FREE ENERGIE OF THE ION-ELECTRON SYSTEM (eV)
  ---------------------------------------------------
  free  energy   TOTEN  =      -784.67278226 eV
  energy  without entropy=     -784.67278226  energy(sigma->0) =     -784.67278226
  in kB      -1.44587    -1.43520    -1.38366    -0.08131    -0.02043    -0.04775
  external pressure =       -1.42 kB  Pullay stress =        0.00 kB
 VOLUME and BASIS-vectors are now :
 -----------------------------------------------------------------------------
  energy-cutoff  :      600.00
  volume of cell :     1799.69
      direct lattice vectors                 reciprocal lattice vectors
    10.502133474 -0.014052585 -0.006357824     0.095198098 -0.005866101 -0.021144324
     0.815488373 13.089121246  0.040239365     0.000093545  0.076437847 -0.014426973
     3.061010400  2.468167795 13.096841006     0.000045926 -0.000237699  0.076388352
  length of vectors
    10.502144801 13.114561963 13.674387784     0.097694276  0.077787472  0.076388736

VASP's OUTCAR for polymorph S37, relaxed in r2SCAN+D3(BJ)
  FREE ENERGIE OF THE ION-ELECTRON SYSTEM (eV)
  ---------------------------------------------------
  free  energy   TOTEN  =      -803.19059668 eV
  energy  without entropy=     -803.19059668  energy(sigma->0) =     -803.19059668
 Edisp (eV)   -3.94880
  in kB      -1.30837    -1.33176    -1.20831    -0.01717    -0.00700    -0.00078
  external pressure =       -1.28 kB  Pullay stress =        0.00 kB
 VOLUME and BASIS-vectors are now :
 -----------------------------------------------------------------------------
  energy-cutoff  :      600.00
  volume of cell :     1859.56
      direct lattice vectors                 reciprocal lattice vectors
    10.584056364  0.011657812  0.006256744     0.094499551 -0.008013494 -0.015208351
     1.124441941 13.228177946  0.016789059    -0.000079813  0.075610432 -0.005867370
     2.225760001  1.033316086 13.285651043    -0.000044403 -0.000091775  0.075283752
  length of vectors
    10.584064633 13.275893316 13.510376507     0.096050378  0.075837787  0.075283821

VASP's OUTCAR for polymorph S37, relaxed in r2SCAN+D4
  FREE ENERGIE OF THE ION-ELECTRON SYSTEM (eV)
  ---------------------------------------------------
  free  energy   TOTEN  =      -802.31355984 eV
  energy  without entropy=     -802.31355984  energy(sigma->0) =     -802.31355984
  Edisp (eV):   -3.01999
  in kB      -1.24750    -1.20990    -1.25547    -0.04187    -0.00155    -0.01115
  external pressure =       -1.24 kB  Pullay stress =        0.00 kB
 VOLUME and BASIS-vectors are now :
 -----------------------------------------------------------------------------
  energy-cutoff  :      600.00
  volume of cell :     1904.01
      direct lattice vectors                 reciprocal lattice vectors
    10.614660472 -0.002685761  0.004780166     0.094214133 -0.007798699 -0.015057552
     1.109757386 13.379860426  0.013902138     0.000021523  0.074743434 -0.005797341
     2.228958745  1.039337415 13.408150924    -0.000033611 -0.000074717  0.074592879
  length of vectors
    10.614661888 13.425811698 13.631837387     0.095728013  0.074967930  0.074592924

VASP's OUTCAR for polymorph S37, relaxed in r2SCAN+rVV10
  FREE ENERGIE OF THE ION-ELECTRON SYSTEM (eV)
  ---------------------------------------------------
  free  energy   TOTEN  =      -784.62116299 eV
  energy  without entropy=     -784.62116299  energy(sigma->0) =     -784.62116299
  in kB      -1.36004    -1.68206    -1.35911    -0.00410     0.01796     0.06532
  external pressure =       -1.47 kB  Pullay stress =        0.00 kB
 VOLUME and BASIS-vectors are now :
 -----------------------------------------------------------------------------
  energy-cutoff  :      600.00
  volume of cell :     1806.09
      direct lattice vectors                 reciprocal lattice vectors
    10.515390582 -0.003257260 -0.003307306     0.095091368 -0.008031479 -0.015408405
     1.106759371 13.117792946 -0.007269346     0.000021757  0.076227231 -0.005899817
     2.206903006  1.012649161 13.091838889     0.000024034  0.000040297  0.076376295
  length of vectors
    10.515391607 13.164401275 13.315108887     0.096665878  0.076455209  0.076376310

VASP's OUTCAR for polymorph S4, relaxed in r2SCAN+D3(BJ)
  FREE ENERGIE OF THE ION-ELECTRON SYSTEM (eV)
  ---------------------------------------------------
  free  energy   TOTEN  =      -803.22762111 eV
  energy  without entropy=     -803.22762111  energy(sigma->0) =     -803.22762111
 Edisp (eV)   -3.95417
  in kB      -1.37796    -1.50559    -1.19850     0.00441     0.01044    -0.00755
  external pressure =       -1.36 kB  Pullay stress =        0.00 kB
 VOLUME and BASIS-vectors are now :
 -----------------------------------------------------------------------------
  energy-cutoff  :      600.00
  volume of cell :     1854.53
      direct lattice vectors                 reciprocal lattice vectors
    10.597116167  0.005958763  0.004622097     0.094370993 -0.007197234 -0.003782628
     1.009507074 13.233322013  0.006575569    -0.000034415  0.075578649 -0.018531742
     0.777536267  3.243553051 13.226851333    -0.000032961 -0.000035058  0.075614318
  length of vectors
    10.597118850 13.271773027 13.640923547     0.094720603  0.077817471  0.075614333

VASP's OUTCAR for polymorph S4, relaxed in r2SCAN+D4
  FREE ENERGIE OF THE ION-ELECTRON SYSTEM (eV)
  ---------------------------------------------------
  free  energy   TOTEN  =      -802.34087066 eV
  energy  without entropy=     -802.34087066  energy(sigma->0) =     -802.34087066
  Edisp (eV):   -3.01571
  in kB      -1.34180    -1.43048    -1.28404     0.00737    -0.01521     0.00228
  external pressure =       -1.35 kB  Pullay stress =        0.00 kB
 VOLUME and BASIS-vectors are now :
 -----------------------------------------------------------------------------
  energy-cutoff  :      600.00
  volume of cell :     1898.55
      direct lattice vectors                 reciprocal lattice vectors
    10.625282700  0.001999940  0.006471174     0.094118767 -0.007074722 -0.003763369
     1.007243959 13.393785630  0.011491729    -0.000002852  0.074677489 -0.018396789
     0.780666292  3.287325242 13.344011787    -0.000045640 -0.000060881  0.074957650
  length of vectors
    10.625284859 13.431610699 13.765122509     0.094459287  0.076910138  0.074957689

VASP's OUTCAR for polymorph S4, relaxed in r2SCAN+rVV10
  FREE ENERGIE OF THE ION-ELECTRON SYSTEM (eV)
  ---------------------------------------------------
  free  energy   TOTEN  =      -784.68007395 eV
  energy  without entropy=     -784.68007395  energy(sigma->0) =     -784.68007395
  in kB      -1.41706    -1.59528    -1.45702    -0.08826    -0.02813     0.00360
  external pressure =       -1.49 kB  Pullay stress =        0.00 kB
 VOLUME and BASIS-vectors are now :
 -----------------------------------------------------------------------------
  energy-cutoff  :      600.00
  volume of cell :     1799.24
      direct lattice vectors                 reciprocal lattice vectors
    10.531732646 -0.004779517 -0.001750184     0.094947209 -0.007267369 -0.003797900
     1.001852236 13.105884313 -0.032181079     0.000031455  0.076252661 -0.018952986
     0.768885368  3.237582126 13.026888845     0.000012834  0.000187395  0.076716969
  length of vectors
    10.531733876 13.144160192 13.445183365     0.095300636  0.078572801  0.076717199

VASP's OUTCAR for polymorph S5, relaxed in r2SCAN+D3(BJ)
  FREE ENERGIE OF THE ION-ELECTRON SYSTEM (eV)
  ---------------------------------------------------
  free  energy   TOTEN  =      -803.24338609 eV
  energy  without entropy=     -803.24338609  energy(sigma->0) =     -803.24338609
 Edisp (eV)   -3.94758
  in kB      -1.45106    -1.48745    -1.23156    -0.01150     0.00159    -0.00242
  external pressure =       -1.39 kB  Pullay stress =        0.00 kB
 VOLUME and BASIS-vectors are now :
 -----------------------------------------------------------------------------
  energy-cutoff  :      600.00
  volume of cell :     1857.88
      direct lattice vectors                 reciprocal lattice vectors
    10.550229109  0.014556392  0.002908618     0.094799901 -0.007661227 -0.016898381
     1.074315150 13.322715392 -0.013218640    -0.000098699  0.075050280 -0.017590118
     2.606593985  3.101198627 13.216997950    -0.000020961  0.000076746  0.075646273
  length of vectors
    10.550239552 13.365966976 13.823921294     0.096598503  0.077084152  0.075646315

VASP's OUTCAR for polymorph S5, relaxed in r2SCAN+D4
  FREE ENERGIE OF THE ION-ELECTRON SYSTEM (eV)
  ---------------------------------------------------
  free  energy   TOTEN  =      -802.35857060 eV
  energy  without entropy=     -802.35857060  energy(sigma->0) =     -802.35857060
  Edisp (eV):   -3.01422
  in kB      -1.35905    -1.48443    -1.31552     0.00467     0.01265    -0.01131
  external pressure =       -1.39 kB  Pullay stress =        0.00 kB
 VOLUME and BASIS-vectors are now :
 -----------------------------------------------------------------------------
  energy-cutoff  :      600.00
  volume of cell :     1901.76
      direct lattice vectors                 reciprocal lattice vectors
    10.577311343  0.010983953  0.005787291     0.094559002 -0.007541589 -0.016790050
     1.072535757 13.491518896 -0.019629814    -0.000067423  0.074100666 -0.017411329
     2.615794116  3.133198863 13.324414325    -0.000041170  0.000112442  0.075031845
  length of vectors
    10.577318629 13.534097695 13.935542008     0.096333723  0.076118773  0.075031940

VASP's OUTCAR for polymorph S5, relaxed in r2SCAN+rVV10
  FREE ENERGIE OF THE ION-ELECTRON SYSTEM (eV)
  ---------------------------------------------------
  free  energy   TOTEN  =      -784.69200567 eV
  energy  without entropy=     -784.69200567  energy(sigma->0) =     -784.69200567
  in kB      -1.32888    -1.48057    -1.36205    -0.02804    -0.00009    -0.01016
  external pressure =       -1.39 kB  Pullay stress =        0.00 kB
 VOLUME and BASIS-vectors are now :
 -----------------------------------------------------------------------------
  energy-cutoff  :      600.00
  volume of cell :     1800.75
      direct lattice vectors                 reciprocal lattice vectors
    10.485079235 -0.006050621 -0.021099706     0.095334385 -0.007613178 -0.017315603
     1.057160700 13.178013027  0.026404299     0.000008079  0.075918903 -0.017755847
     2.610657384  3.047956935 13.033376751     0.000154320 -0.000166129  0.076734026
  length of vectors
    10.485102211 13.220374930 13.637246165     0.097192775  0.077967621  0.076734361

VASP's OUTCAR for polymorph S7, relaxed in r2SCAN+D3(BJ)
  FREE ENERGIE OF THE ION-ELECTRON SYSTEM (eV)
  ---------------------------------------------------
  free  energy   TOTEN  =      -803.21749960 eV
  energy  without entropy=     -803.21749960  energy(sigma->0) =     -803.21749960
 Edisp (eV)   -3.96533
  in kB      -1.35318    -1.41658    -1.21577     0.00482     0.01962    -0.00524
  external pressure =       -1.33 kB  Pullay stress =        0.00 kB
 VOLUME and BASIS-vectors are now :
 -----------------------------------------------------------------------------
  energy-cutoff  :      600.00
  volume of cell :     1849.19
      direct lattice vectors                 reciprocal lattice vectors
    10.598014905  0.009589381  0.001760848     0.094369366 -0.008175887 -0.028139844
     1.139689019 13.177367567 -0.006572055    -0.000067435  0.075889825 -0.007415170
     4.061098034  1.297505064 13.242255101    -0.000012582  0.000038751  0.075515900
  length of vectors
    10.598019389 13.226562299 13.911626677     0.098814337  0.076251261  0.075515911

VASP's OUTCAR for polymorph S7, relaxed in r2SCAN+D4
  FREE ENERGIE OF THE ION-ELECTRON SYSTEM (eV)
  ---------------------------------------------------
  free  energy   TOTEN  =      -802.33331322 eV
  energy  without entropy=     -802.33331322  energy(sigma->0) =     -802.33331322
  Edisp (eV):   -3.02651
  in kB      -1.27083    -1.22388    -1.30100    -0.05541     0.00856    -0.02207
  external pressure =       -1.27 kB  Pullay stress =        0.00 kB
 VOLUME and BASIS-vectors are now :
 -----------------------------------------------------------------------------
  energy-cutoff  :      600.00
  volume of cell :     1894.04
      direct lattice vectors                 reciprocal lattice vectors
    10.626072976  0.002457359  0.005816080     0.094125276 -0.008017168 -0.027914504
     1.133831989 13.335704285 -0.006890065    -0.000013322  0.074984005 -0.007342632
     4.075995500  1.309728688 13.367741882    -0.000040959  0.000042137  0.074815311
  length of vectors
    10.626074852 13.383819755 14.036582617     0.098504123  0.075342653  0.074815334

VASP's OUTCAR for polymorph S7, relaxed in r2SCAN+rVV10
  FREE ENERGIE OF THE ION-ELECTRON SYSTEM (eV)
  ---------------------------------------------------
  free  energy   TOTEN  =      -784.66594488 eV
  energy  without entropy=     -784.66594488  energy(sigma->0) =     -784.66594488
  in kB      -1.35445    -1.73999    -1.41190     0.02420     0.04053     0.04751
  external pressure =       -1.50 kB  Pullay stress =        0.00 kB
 VOLUME and BASIS-vectors are now :
 -----------------------------------------------------------------------------
  energy-cutoff  :      600.00
  volume of cell :     1795.06
      direct lattice vectors                 reciprocal lattice vectors
    10.530611658 -0.002630157  0.015173864     0.095000106 -0.008173318 -0.028385829
     1.123887121 13.056441887  0.001935624     0.000030021  0.076589081 -0.007558680
     4.013444489  1.287460756 13.061264649    -0.000110370 -0.000001855  0.076596362
  length of vectors
    10.530622918 13.104724367 13.724500942     0.099486575  0.076961172  0.076596441

VASP's OUTCAR for polymorph S8, relaxed in r2SCAN+D3(BJ)
  FREE ENERGIE OF THE ION-ELECTRON SYSTEM (eV)
  ---------------------------------------------------
  free  energy   TOTEN  =      -803.22141645 eV
  energy  without entropy=     -803.22141645  energy(sigma->0) =     -803.22141645
 Edisp (eV)   -3.94549
  in kB      -1.20821    -1.25994    -1.12630     0.02487    -0.01367    -0.03003
  external pressure =       -1.20 kB  Pullay stress =        0.00 kB
 VOLUME and BASIS-vectors are now :
 -----------------------------------------------------------------------------
  energy-cutoff  :      600.00
  volume of cell :     1860.13
      direct lattice vectors                 reciprocal lattice vectors
    10.561744803  0.012410654 -0.003063978     0.094683167 -0.007250698 -0.023021110
     1.015794465 13.263462407  0.000403144    -0.000093477  0.075402764 -0.016801012
     3.455522501  2.963053292 13.278925953     0.000021850 -0.000003962  0.075302494
  length of vectors
    10.561752539 13.302303319 14.037456857     0.097711035  0.077251923  0.075302497

VASP's OUTCAR for polymorph S8, relaxed in r2SCAN+D4
  FREE ENERGIE OF THE ION-ELECTRON SYSTEM (eV)
  ---------------------------------------------------
  free  energy   TOTEN  =      -802.33530357 eV
  energy  without entropy=     -802.33530357  energy(sigma->0) =     -802.33530357
  Edisp (eV):   -3.01921
  in kB      -1.36256    -1.54185    -1.33805     0.01429    -0.01384    -0.00620
  external pressure =       -1.41 kB  Pullay stress =        0.00 kB
 VOLUME and BASIS-vectors are now :
 -----------------------------------------------------------------------------
  energy-cutoff  :      600.00
  volume of cell :     1899.75
      direct lattice vectors                 reciprocal lattice vectors
    10.600362033  0.007699250 -0.012870309     0.094313901 -0.007107311 -0.022783339
     1.013573499 13.411097671  0.012167853    -0.000074529  0.074585956 -0.016765759
     3.454651556  3.007195050 13.362773489     0.000090906 -0.000074762  0.074828087
  length of vectors
    10.600372642 13.449350172 14.125917838     0.097286722  0.076447113  0.074828179
